# More states and competing phases in DFT: Al3Co2Cu9B2P2Cl36

DFT here is VASP in r²SCAN+rVV10.

CoCl2, as DFT relaxed it:
R-3m; a 3.527, b 3.527, c 17.130, α 90.0, β 90.0, γ 120.0
Co 3a 0.000 0.000 0.000
Cl 6c 0.333 0.667 0.923
Co has 6 Cl at 2.43 Å.

The relaxation of CoCl2 on the coarser k-mesh, printed by the script:
step  energy/eV  volume/Å³  force/(eV/Å)  pressure/GPa  cycles
   1  -28.55787     69.748        0.0194         -1.05      20
   2  -28.56741     68.358        0.0415        -0.822      14
   3  -28.58971     65.039        0.0694        -0.477      14
   4  -28.60104     61.867        0.0704           0.1      15
   5  -28.60146     61.281        0.0218         0.097      13
   6  -28.60184     61.498        0.0032         0.037      12

VASP's OSZICAR for CoCl2, on the final 8×8×4 k-mesh:
       N       E                     dE             d eps       ncg     rms          rms(c)
DAV:   1     0.264579436684E+03    0.26458E+03   -0.16792E+04 12336   0.193E+03
DAV:   2    -0.186478496609E+02   -0.28323E+03   -0.26362E+03 11512   0.605E+02
DAV:   3    -0.400425273072E+02   -0.21395E+02   -0.21227E+02 11840   0.152E+02
DAV:   4    -0.407516367165E+02   -0.70911E+00   -0.70834E+00 10656   0.206E+01
DAV:   5    -0.407967045243E+02   -0.45068E-01   -0.45056E-01  9864   0.488E+00
DAV:   6    -0.408006182928E+02   -0.39138E-02   -0.39136E-02 11136   0.181E+00    0.195E+01
DAV:   7    -0.277251767865E+02    0.13075E+02   -0.22172E+01 10448   0.184E+02    0.748E+00
DAV:   8    -0.281859644667E+02   -0.46079E+00   -0.14284E+00 11904   0.231E+01    0.595E+00
DAV:   9    -0.284488859077E+02   -0.26292E+00   -0.78704E-01 10816   0.226E+01    0.379E+00
DAV:  10    -0.285405346872E+02   -0.91649E-01   -0.38999E-01 11568   0.179E+01    0.202E+00
DAV:  11    -0.285969075491E+02   -0.56373E-01   -0.12437E-01 11200   0.917E+00    0.977E-01
DAV:  12    -0.286022894138E+02   -0.53819E-02   -0.10842E-02 11856   0.355E+00    0.561E-01
DAV:  13    -0.286016048342E+02    0.68458E-03   -0.62933E-03 10744   0.372E+00    0.150E-01
DAV:  14    -0.286020706488E+02   -0.46581E-03   -0.10280E-03 11376   0.112E+00    0.735E-02
DAV:  15    -0.286020940318E+02   -0.23383E-04   -0.20071E-04 11240   0.588E-01    0.391E-02
DAV:  16    -0.286020916973E+02    0.23345E-05   -0.31743E-05 11752   0.302E-01    0.182E-02
DAV:  17    -0.286020722689E+02    0.19428E-04   -0.11591E-05 10728   0.161E-01    0.899E-03
DAV:  18    -0.286020761257E+02   -0.38568E-05   -0.29356E-06  8640   0.742E-02    0.377E-03
DAV:  19    -0.286020771602E+02   -0.10345E-05   -0.49602E-07  5440   0.348E-02    0.193E-03
DAV:  20    -0.286020759986E+02    0.11616E-05   -0.22506E-07  5432   0.170E-02    0.694E-04
DAV:  21    -0.286020759283E+02    0.70349E-07   -0.11884E-07  5000   0.889E-03
   1 F= -.28602076E+02 E0= -.28602076E+02  d E =-.623186E-13  mag=     3.0000

CuCl, as DFT relaxed it:
F-43m; a 5.322, b 5.322, c 5.322, α 90.0, β 90.0, γ 90.0
Cu 4b 0.500 0.500 0.500
Cl 4c 0.250 0.250 0.250
Cu has 4 Cl at 2.30 Å.

The relaxation of CuCl on the coarser k-mesh, printed by the script:
step  energy/eV  volume/Å³  force/(eV/Å)  pressure/GPa  cycles
   1  -17.42416     38.259        0.0011        -0.941       9
   2  -17.42566     37.498        0.0009         0.278      12
   3  -17.42617      37.68         0.001        -0.006      10

VASP's OSZICAR for CuCl, on the final 8×8×8 k-mesh:
       N       E                     dE             d eps       ncg     rms          rms(c)
DAV:   1    -0.175104447494E+02   -0.17510E+02   -0.55806E-01  3416   0.979E+00    0.331E+00
DAV:   2    -0.174526874161E+02    0.57757E-01   -0.51435E-01  3936   0.142E+01    0.182E+00
DAV:   3    -0.174262410166E+02    0.26446E-01   -0.70484E-02  3880   0.508E+00    0.353E-01
DAV:   4    -0.174267131982E+02   -0.47218E-03   -0.25686E-03  4264   0.524E-01    0.176E-01
DAV:   5    -0.174267571209E+02   -0.43923E-04   -0.91522E-05  4520   0.100E-01    0.315E-02
DAV:   6    -0.174267587942E+02   -0.16733E-05   -0.58460E-06  3904   0.178E-02    0.107E-02
DAV:   7    -0.174267593395E+02   -0.54527E-06   -0.37649E-07  3352   0.421E-03
   1 F= -.17426759E+02 E0= -.17426759E+02  d E =-.494030E-19

BPCl8, as DFT relaxed it:
Pbcm; a 5.844, b 13.314, c 13.174, α 90.0, β 90.0, γ 90.0
B 4d 0.237 0.027 0.250
P 4c 0.448 0.750 0.000
Cl 8e 0.104 0.973 0.134
Cl 4d 0.547 0.001 0.250
Cl 4d 0.193 0.167 0.250
Cl 8e 0.642 0.641 0.952
Cl 8e 0.249 0.702 0.109
B has 4 Cl at 1.84–1.89 Å; P has 4 Cl at 1.94–1.95 Å.

The relaxation of BPCl8 on the coarser k-mesh, printed by the script:
step   energy/eV  volume/Å³  force/(eV/Å)  pressure/GPa  cycles
   1  -287.29944   1124.488        0.1349        -0.729       8
   2  -287.38941   1102.146        0.1321        -0.587      10
   3  -287.51592   1072.139         0.105        -0.395      10
   4  -287.59427   1043.051        0.1301        -0.232      10
   5   -287.6121   1021.144        0.0241         0.096      10
   6  -287.61515   1025.114        0.0328          0.04      11

VASP's OSZICAR for BPCl8, on the final 4×2×2 k-mesh:
       N       E                     dE             d eps       ncg     rms          rms(c)
DAV:   1    -0.287726390482E+03   -0.28773E+03   -0.70213E+00  4456   0.908E+00    0.494E+00
DAV:   2    -0.287645304799E+03    0.81086E-01   -0.34523E-01  5392   0.190E+00    0.311E+00
DAV:   3    -0.287646357584E+03   -0.10528E-02   -0.14882E-01  5032   0.956E-01    0.757E-01
DAV:   4    -0.287645992265E+03    0.36532E-03   -0.21156E-02  5512   0.436E-01    0.382E-01
DAV:   5    -0.287646153598E+03   -0.16133E-03   -0.24892E-03  5552   0.130E-01    0.235E-01
DAV:   6    -0.287646202337E+03   -0.48739E-04   -0.58524E-04  5832   0.623E-02    0.449E-02
DAV:   7    -0.287646199613E+03    0.27244E-05   -0.51633E-05  4472   0.223E-02
   1 F= -.28764620E+03 E0= -.28764620E+03  d E =-.303014E-14

CuPCl4, as DFT relaxed it:
P21/c; a 7.284, b 13.741, c 5.961, α 90.0, β 95.1, γ 90.0
Cu 4e 0.490 0.293 0.424
P 4e 0.724 0.117 0.996
Cl 4e 0.698 0.515 0.338
Cl 4e 0.344 0.325 0.082
Cl 4e 0.957 0.169 0.877
Cl 4e 0.812 0.077 0.315
Cu has 2 Cl at 2.20–2.26 Å; P has 3 Cl at 2.03–2.05 Å; Cu–P contacts of 2.12 Å.

The relaxation of CuPCl4 on the coarser k-mesh, printed by the script:
step   energy/eV  volume/Å³  force/(eV/Å)  pressure/GPa  cycles
   1  -188.40728     663.81        0.4218        -1.017       9
   2  -188.46817    650.621        0.4171         -0.89      12
   3  -188.57174    628.812        0.2999        -0.632      13
   4   -188.6439     604.56        0.1769        -0.189      13
   5  -188.66037    591.031        0.0377         0.177      13
   6  -188.66109    594.429        0.0112        -0.022      12
   7  -188.66123    592.117        0.0067         0.125      12
   8  -188.66124    594.243        0.0158         0.042      14

VASP's OSZICAR for CuPCl4, on the final 4×3×2 k-mesh:
       N       E                     dE             d eps       ncg     rms          rms(c)
DAV:   1    -0.189364094824E+03   -0.18936E+03   -0.91748E+00  4742   0.214E+01    0.979E+00
DAV:   2    -0.188986841634E+03    0.37725E+00   -0.80224E+00  4568   0.441E+01    0.754E+00
DAV:   3    -0.188655003497E+03    0.33184E+00   -0.19693E+00  5144   0.142E+01    0.187E+00
DAV:   4    -0.188676210105E+03   -0.21207E-01   -0.17992E-01  4580   0.153E+00    0.809E-01
DAV:   5    -0.188677701698E+03   -0.14916E-02   -0.10711E-02  5426   0.561E-01    0.259E-01
DAV:   6    -0.188677658133E+03    0.43565E-04   -0.26162E-03  5124   0.435E-01    0.111E-01
DAV:   7    -0.188677669775E+03   -0.11641E-04   -0.36699E-04  5060   0.175E-01    0.335E-02
DAV:   8    -0.188677676541E+03   -0.67667E-05   -0.86578E-05  4526   0.480E-02    0.168E-02
DAV:   9    -0.188677676383E+03    0.15851E-06   -0.55363E-06  2116   0.155E-02
   1 F= -.18867768E+03 E0= -.18867768E+03  d E =-.129757E-12

Cu13Cl15, as DFT relaxed it:
Cm; a 6.620, b 3.583, c 45.405, α 90.0, β 93.5, γ 90.0
Cu 2a 0.664 0.000 0.082
Cu 2a 0.029 0.000 0.156
Cu 2a 0.626 0.000 0.237
Cu 2a 0.977 0.000 0.339
Cu 2a 0.820 0.500 0.410
Cu 2a 0.167 0.500 0.480
Cu 2a 0.011 0.000 0.549
Cu 2a 0.845 0.500 0.618
Cu 2a 0.179 0.500 0.688
Cu 2a 0.018 0.000 0.757
Cu 2a 0.355 0.000 0.827
Cu 2a 0.268 0.500 0.900
Cu 2a 0.313 0.000 0.979
Cl 2a 0.983 0.000 0.004
Cl 2a 0.836 0.500 0.068
Cl 2a 0.689 0.000 0.135
Cl 2a 0.790 0.500 0.262
Cl 2a 0.998 0.000 0.204
Cl 2a 0.148 0.500 0.326
Cl 2a 0.181 0.500 0.530
Cl 2a 0.016 0.000 0.599
Cl 2a 0.992 0.000 0.393
Cl 2a 0.839 0.500 0.461
Cl 2a 0.850 0.500 0.668
Cl 2a 0.189 0.500 0.738
Cl 2a 0.405 0.000 0.877
Cl 2a 0.030 0.000 0.807
Cl 2a 0.191 0.500 0.946
Cu has 4 or 5 Cl at 2.18–2.56 Å.

The relaxation of Cu13Cl15 on the coarser k-mesh, printed by the script:
step   energy/eV  volume/Å³  force/(eV/Å)  pressure/GPa  cycles
   1  -240.84323    539.249        0.1833        -0.057      37
   2  -240.82711    528.533        0.1685         0.769      20
   3  -240.86374    538.383        0.0285        -0.106      23
   4  -240.86742    537.506        0.0286          0.09      20

VASP's OSZICAR for Cu13Cl15, on the final 11×10×1 k-mesh:
       N       E                     dE             d eps       ncg     rms          rms(c)
DAV:   1     0.257267619135E+04    0.25727E+04   -0.12532E+05 36024   0.173E+03
DAV:   2     0.260176075172E+02   -0.25467E+04   -0.23857E+04 41400   0.495E+02
DAV:   3    -0.280834913169E+03   -0.30685E+03   -0.29516E+03 55312   0.171E+02
DAV:   4    -0.307940468219E+03   -0.27106E+02   -0.26697E+02 56248   0.614E+01
DAV:   5    -0.309656750927E+03   -0.17163E+01   -0.17043E+01 57720   0.138E+01
DAV:   6    -0.309711039976E+03   -0.54289E-01   -0.54209E-01 60856   0.236E+00    0.291E+01
DAV:   7    -0.240740164206E+03    0.68971E+02   -0.10615E+02 42952   0.672E+01    0.341E+01
DAV:   8    -0.240893537705E+03   -0.15337E+00   -0.12937E+01 54496   0.205E+01    0.283E+01
DAV:   9    -0.240324977103E+03    0.56856E+00   -0.24406E+00 49792   0.134E+01    0.210E+01
DAV:  10    -0.242163834315E+03   -0.18389E+01   -0.25411E+01 45888   0.353E+01    0.203E+01
DAV:  11    -0.241885202346E+03    0.27863E+00   -0.19613E+01 49608   0.193E+01    0.168E+01
DAV:  12    -0.241438262164E+03    0.44694E+00   -0.13696E+01 53272   0.124E+01    0.131E+01
DAV:  13    -0.240672338666E+03    0.76592E+00   -0.53562E+00 50920   0.110E+01    0.104E+01
DAV:  14    -0.240757834883E+03   -0.85496E-01   -0.10240E+01 51224   0.117E+01    0.886E+00
DAV:  15    -0.240396851592E+03    0.36098E+00   -0.19119E+00 50648   0.144E+01    0.633E+00
DAV:  16    -0.240334213563E+03    0.62638E-01   -0.55864E-01 51184   0.729E+00    0.537E+00
DAV:  17    -0.240537399013E+03   -0.20319E+00   -0.10530E+00 53048   0.722E+00    0.607E+00
DAV:  18    -0.240439565721E+03    0.97833E-01   -0.12636E+00 49952   0.764E+00    0.393E+00
DAV:  19    -0.240838803166E+03   -0.39924E+00   -0.70082E-01 59656   0.825E+00    0.507E+00
DAV:  20    -0.240823247101E+03    0.15556E-01   -0.33107E-01 51016   0.362E+00    0.416E+00
DAV:  21    -0.240802006176E+03    0.21241E-01   -0.11124E-01 54024   0.303E+00    0.248E+00
DAV:  22    -0.240859504021E+03   -0.57498E-01   -0.47266E-01 53000   0.361E+00    0.249E+00
DAV:  23    -0.240846127338E+03    0.13377E-01   -0.59913E-02 57608   0.200E+00    0.142E+00
DAV:  24    -0.240865837500E+03   -0.19710E-01   -0.36645E-02 56024   0.236E+00    0.141E+00
DAV:  25    -0.240877671728E+03   -0.11834E-01   -0.43135E-02 62816   0.185E+00    0.134E+00
DAV:  26    -0.240889865845E+03   -0.12194E-01   -0.39446E-02 52032   0.183E+00    0.141E+00
DAV:  27    -0.240889436852E+03    0.42899E-03   -0.21067E-02 49312   0.999E-01    0.623E-01
DAV:  28    -0.240892025251E+03   -0.25884E-02   -0.76927E-03 55448   0.681E-01    0.458E-01
DAV:  29    -0.240893454116E+03   -0.14289E-02   -0.41917E-03 56080   0.530E-01    0.413E-01
DAV:  30    -0.240894648768E+03   -0.11947E-02   -0.32216E-03 49816   0.690E-01    0.422E-01
DAV:  31    -0.240894183870E+03    0.46490E-03   -0.20511E-03 49032   0.389E-01    0.316E-01
DAV:  32    -0.240894114360E+03    0.69509E-04   -0.71996E-04 58040   0.232E-01    0.306E-01
DAV:  33    -0.240894093990E+03    0.20370E-04   -0.41305E-04 51064   0.149E-01    0.287E-01
DAV:  34    -0.240893890773E+03    0.20322E-03   -0.24043E-04 53880   0.134E-01    0.193E-01
DAV:  35    -0.240893767527E+03    0.12325E-03   -0.30078E-04 53728   0.135E-01    0.555E-02
DAV:  36    -0.240893786925E+03   -0.19398E-04   -0.80202E-05 42336   0.527E-02    0.452E-02
DAV:  37    -0.240893799970E+03   -0.13045E-04   -0.15266E-05 25288   0.427E-02    0.505E-02
DAV:  38    -0.240893790314E+03    0.96555E-05   -0.25015E-05 23920   0.550E-02    0.272E-02
DAV:  39    -0.240893792515E+03   -0.22003E-05   -0.12526E-05 26768   0.269E-02
   1 F= -.24089379E+03 E0= -.24086480E+03  d E =-.579772E-01  mag=     1.5474

Cu3Cl4, as DFT relaxed it:
I-42m; a 5.209, b 5.209, c 10.479, α 90.0, β 90.0, γ 90.0
Cu 2a 0.000 0.000 0.000
Cu 4d 0.000 0.500 0.750
Cl 8i 0.244 0.244 0.622
Cu has 4 Cl at 2.28 Å.

The relaxation of Cu3Cl4 on the coarser k-mesh, printed by the script:
step  energy/eV  volume/Å³  force/(eV/Å)  pressure/GPa  cycles
   1  -59.60208    145.885        0.0468        -0.556      19
   2  -59.61269    142.987        0.0317         0.035      12
   3  -59.61423    142.147        0.0055        -0.006      13

VASP's OSZICAR for Cu3Cl4, on the final 7×7×7 k-mesh:
       N       E                     dE             d eps       ncg     rms          rms(c)
DAV:   1     0.547814807611E+03    0.54781E+03   -0.31151E+04  7592   0.151E+03
DAV:   2    -0.229587464336E+02   -0.57077E+03   -0.52139E+03  8216   0.401E+02
DAV:   3    -0.736217462643E+02   -0.50663E+02   -0.48963E+02  8852   0.132E+02
DAV:   4    -0.776076645266E+02   -0.39859E+01   -0.39580E+01 11200   0.425E+01
DAV:   5    -0.777157666869E+02   -0.10810E+00   -0.10785E+00  9136   0.679E+00
DAV:   6    -0.777241011187E+02   -0.83344E-02   -0.83315E-02 12396   0.174E+00    0.131E+01
DAV:   7    -0.598502432738E+02    0.17874E+02   -0.25328E+01  9208   0.590E+01    0.162E+01
DAV:   8    -0.597623114474E+02    0.87932E-01   -0.15339E+00  9828   0.120E+01    0.122E+01
DAV:   9    -0.596640405645E+02    0.98271E-01   -0.13481E+00  9664   0.149E+01    0.259E+00
DAV:  10    -0.596365649907E+02    0.27476E-01   -0.10147E-01 12488   0.446E+00    0.156E+00
DAV:  11    -0.596293947800E+02    0.71702E-02   -0.61723E-02 12396   0.295E+00    0.823E-01
DAV:  12    -0.596293211924E+02    0.73588E-04   -0.82521E-03 11192   0.115E+00    0.572E-01
DAV:  13    -0.596269414438E+02    0.23797E-02   -0.98818E-03  8916   0.802E-01    0.125E-01
DAV:  14    -0.596269899750E+02   -0.48531E-04   -0.17621E-03  9960   0.318E-01    0.986E-02
DAV:  15    -0.596269676353E+02    0.22340E-04   -0.12999E-04 11008   0.129E-01    0.703E-02
DAV:  16    -0.596270118627E+02   -0.44227E-04   -0.81723E-05  8412   0.841E-02    0.270E-02
DAV:  17    -0.596270301316E+02   -0.18269E-04   -0.19354E-05  8536   0.408E-02    0.139E-02
DAV:  18    -0.596270301150E+02    0.16684E-07   -0.33846E-06  5684   0.196E-02
   1 F= -.59627030E+02 E0= -.59612773E+02  d E =-.285133E-01  mag=     0.9341

Cu5Cl7, as DFT relaxed it:
P-1; a 3.428, b 5.824, c 12.192, α 103.5, β 90.0, γ 90.0
Cu 2i 0.001 0.156 0.392
Cu 2i 0.501 0.585 0.213
Cu 1a 0.000 0.000 0.000
Cl 2i 0.499 0.605 0.643
Cl 2i 0.001 0.843 0.217
Cl 2i 0.500 0.266 0.062
Cl 1f 0.500 0.000 0.500
Cu has 4 or 5 Cl at 2.27–2.46 Å.

The relaxation of Cu5Cl7 on the coarser k-mesh, printed by the script:
step   energy/eV  volume/Å³  force/(eV/Å)  pressure/GPa  cycles
   1  -101.24709     235.11        0.1204         0.336      21
   2  -101.24079    239.838        0.1206        -0.251      15
   3  -101.26576    236.225         0.079        -0.025      14
   4  -101.26781    236.419        0.0249         0.007      14
   5  -101.26832    236.656        0.0128        -0.008      14

VASP's OSZICAR for Cu5Cl7, on the final 10×6×3 k-mesh:
       N       E                     dE             d eps       ncg     rms          rms(c)
DAV:   1     0.100186141862E+04    0.10019E+04   -0.53093E+04 26744   0.166E+03
DAV:   2    -0.131455303148E+02   -0.10150E+04   -0.94527E+03 30572   0.452E+02
DAV:   3    -0.121941881952E+03   -0.10880E+03   -0.10472E+03 34312   0.155E+02
DAV:   4    -0.131416584739E+03   -0.94747E+01   -0.93789E+01 41539   0.548E+01
DAV:   5    -0.131728974528E+03   -0.31239E+00   -0.31126E+00 33762   0.939E+00
DAV:   6    -0.131755449374E+03   -0.26475E-01   -0.26451E-01 46493   0.239E+00    0.192E+01
DAV:   7    -0.101386187852E+03    0.30369E+02   -0.49895E+01 33849   0.665E+01    0.230E+01
DAV:   8    -0.101516877654E+03   -0.13069E+00   -0.38791E+00 36243   0.151E+01    0.183E+01
DAV:   9    -0.101436157490E+03    0.80720E-01   -0.14726E+00 34791   0.157E+01    0.127E+01
DAV:  10    -0.101304211445E+03    0.13195E+00   -0.11558E+00 32065   0.142E+01    0.447E+00
DAV:  11    -0.101286835002E+03    0.17376E-01   -0.26523E-01 34130   0.536E+00    0.240E+00
DAV:  12    -0.101279015357E+03    0.78196E-02   -0.17959E-01 45996   0.543E+00    0.188E+00
DAV:  13    -0.101283330757E+03   -0.43154E-02   -0.61376E-02 36136   0.295E+00    0.119E+00
DAV:  14    -0.101281031782E+03    0.22990E-02   -0.17450E-02 38287   0.216E+00    0.423E-01
DAV:  15    -0.101280808271E+03    0.22351E-03   -0.11681E-02 45841   0.102E+00    0.385E-01
DAV:  16    -0.101280671576E+03    0.13670E-03   -0.29601E-03 36762   0.729E-01    0.130E-01
DAV:  17    -0.101280761474E+03   -0.89897E-04   -0.61653E-04 36495   0.285E-01    0.675E-02
DAV:  18    -0.101280824377E+03   -0.62904E-04   -0.19263E-04 36353   0.188E-01    0.420E-02
DAV:  19    -0.101280842878E+03   -0.18500E-04   -0.57358E-05 34282   0.902E-02    0.223E-02
DAV:  20    -0.101280850788E+03   -0.79103E-05   -0.99741E-06 21265   0.424E-02    0.156E-02
DAV:  21    -0.101280850772E+03    0.15954E-07   -0.40904E-06 15906   0.242E-02
   1 F= -.10128085E+03 E0= -.10126754E+03  d E =-.266149E-01  mag=     1.9992
